# A swap for F1-1: LiCrGaCuCl6

Its self-consistent runs, the preliminary ones and those for corrections included. Energies and band edges depend on the cutoff and k-points, and different programs and functionals share no zero. A gap that is reported also takes in k-points off these meshes
| Program | Functional | Cutoff (eV) | Cell | Å³/atom | k-points | Energy (eV) | Band edges on its mesh (eV) | Pressure (GPa) | Largest force (eV/Å) |
| --- | --- | --- | --- | --- | --- | --- | --- | --- | --- |
| Our DFT code | r2scan+rvv10 (spin) | 500 | Li2Cu2Ga2Cr2Cl12 | 22.393 | 13 | −41032.90755 | 4.9084 5.9817 | −0.098 | 0.0447 |
| Our DFT code | r2scan+rvv10 (spin) | 500 | Li2Cu2Ga2Cr2Cl12 | 22.350 | 13 | −41032.91096 | 4.8981 5.9994 | 0.002 | 0.0086 |
| Our DFT code | r2scan+rvv10 (spin) | 500 | Li2Cu2Ga2Cr2Cl12 | 22.350 | 52 | −41032.91100 | 4.8993 5.9968 | 0.002 | 0.0086 |
| Our DFT code | r2scan+rvv10 (spin) | 500 | Li6Cr6Cu6Ga6Cl36 | 22.350 | 3 | −123098.41384 | 5.0425 5.6278 | −0.029 | 0.0161 |
| Our DFT code | r2scan+rvv10 (spin) | 500 | Li6Cr6Cu6Ga6Cl36 | 22.350 | 3 | −123098.39526 | 5.0659 5.4708 | −0.016 | 0.1880 |
| Our DFT code | r2scan+rvv10 (spin) | 500 | Li6Cr6Cu6Ga6Cl36 | 22.350 | 3 | −123098.35729 | 4.9943 5.5212 | 0.007 | 0.0174 |
| Our DFT code | r2scan+rvv10 (spin) | 500 | Li6Cr6Cu6Ga6Cl36 | 22.350 | 3 | −123098.37069 | 4.9895 5.7050 | 0.008 | 0.1745 |
| Our DFT code | r2scan+rvv10 (spin) | 500 | Li6Cr6Cu6Ga6Cl36 | 22.350 | 3 | −123098.38832 | 5.0054 5.6199 | −0.016 | 0.0081 |
| Our DFT code | r2scan+rvv10 (spin) | 500 | Li2Cu2Ga2Cr2Cl12 | 22.350 | 7 | −41032.91044 | 4.8983 6.0075 | 0.003 | 0.0089 |
| Our DFT code | r2scan+rvv10 (spin) | 500 | Li2Cu2Ga2Cr2Cl12 | 22.350 | 52 | −41032.91100 | 4.8993 5.9968 |  |  |
| Our DFT code | r2scan+rvv10 (spin) | 500 | Li6Cr6Cu6Ga6Cl36 | 22.350 | 3 | −123098.30343 | 5.1453 5.6085 | −0.059 | 0.0194 |
| Our DFT code | r2scan+rvv10 (spin) | 500 | Li6Cr6Cu6Ga6Cl36 | 22.350 | 3 | −123098.28977 |  | −0.048 | 0.1618 |
| Our DFT code | r2scan+rvv10 (spin) | 500 | Li2Cu2Ga2Cr2Cl12 | 22.350 | 28 | −41032.91099 | 4.8993 5.9981 | 0.002 | 0.0086 |
| Our DFT code | r2scan+rvv10 (spin) | 500 | Li6Cr6Cu6Ga6Cl36 | 22.350 | 10 | −123098.41499 | 5.0423 5.6221 | −0.030 | 0.0158 |
| Our DFT code | r2scan+rvv10 (spin) | 500 | Li6Cr6Cu6Ga6Cl36 | 22.350 | 10 | −123098.38946 | 5.0052 5.6269 | −0.017 | 0.0089 |
| Our DFT code | r2scan+rvv10 (spin) | 500 | Li6Cr6Cu6Ga6Cl36 | 22.350 | 10 | −123098.30451 | 5.1465 5.6025 | −0.059 | 0.0191 |
| Our DFT code | r2scan+rvv10 (spin) | 500 | Li6Cu6Ga6Cr6Cl36 | 22.350 | 3 | −123098.73128 | 4.8994 6.0067 | 0.004 | 0.0080 |
